# Local structure and the atoms' vibrations: V2Fe5Te2S8, polymorph S611

The nominal charges in V2Fe5Te2S8 are V +5, Fe +2, Te -2 and S -2.

Local structure and the atoms' vibrations of polymorph S611: near contacts, from the learned potential's harmonic phonons
| Pair | Contacts in the primitive cell | Mean length (Å) | Static variance (Å²) | Thermal σ² at 20 K (Å²) | At 300 K | Range of lengths (Å) | Range of σ² at 300 K |
| --- | --- | --- | --- | --- | --- | --- | --- |
| V–S | 24 | 2.453 | 0.0052 | 0.0034 | 0.0076 | 2.371 to 2.564 | 0.0055 to 0.0102 |
| Fe–S | 60 | 2.489 | 0.0001 | 0.0039 | 0.0097 | 2.469 to 2.506 | 0.0088 to 0.0109 |
| Te–S from 3.25 Å | 4 | 3.294 | 0.0016 | 0.0045 | 0.0204 | 3.254 to 3.334 | 0.0200 to 0.0207 |
| Te–S from 3.63 Å | 8 | 3.674 | 0.0018 | 0.0057 | 0.0368 | 3.627 to 3.721 | 0.0354 to 0.0381 |
| V–Fe | 4 | 2.970 | 0.0000 | 0.0044 | 0.0150 | 2.963 to 2.976 | 0.0148 to 0.0152 |
| Fe–Fe from 2.90 Å | 6 | 2.905 | 0.0000 | 0.0042 | 0.0141 | 2.900 to 2.911 | 0.0131 to 0.0147 |
| Fe–Fe from 3.47 Å | 36 | 3.508 | 0.0010 | 0.0050 | 0.0199 | 3.474 to 3.574 | 0.0173 to 0.0208 |
| Te–Te from 2.73 Å | 2 | 2.729 | 0.0000 | 0.0015 | 0.0042 | 2.729 to 2.729 | 0.0042 to 0.0042 |
| Te–Te from 3.02 Å | 4 | 3.049 | 0.0008 | 0.0031 | 0.0182 | 3.021 to 3.076 | 0.0176 to 0.0189 |
| Te–Te from 3.47 Å | 4 | 3.474 | 0.0000 | 0.0066 | 0.0626 | 3.474 to 3.474 | 0.0564 to 0.0687 |

The atoms' vibrations in S611, where β is the reduced partition function ratio for a nominal isotope one unit heavier than the element's mean mass
| Element | Kinetic energy at 300 K (meV) | Mean force constant (N/m) | 1000 ln β per mass unit at 300 K | At 600 K |
| --- | --- | --- | --- | --- |
| S | 43.51 | 124 | 5.54 | 1.42 |
| V | 41.42 | 110 | 1.97 | 0.50 |
| Fe | 40.31 | 69 | 1.05 | 0.26 |
| Te | 39.47 | 70 | 0.21 | 0.05 |

Limits and warnings
The motion is harmonic, so the peaks are symmetric. These values have no error bar of their own.
For these phonons DFT's structure of S611 was relaxed afresh in the learned potential, which changed it by −0.8% in volume and up to 0.30 Å in an atom's place. The phonons are those of the result, which can differ from the search's structure too.
With the force constants interpolated between the supercell's own wave vectors, S611 has imaginary modes down to 2.30i THz, which are left out of any sum that meets them. At q = (−1/5, −4/15, −4/15) in the conventional cell's reciprocal axes, interpolation gives 2.30i THz, and a supercell that holds that wave vector gives 2.27i THz. So the structure may distort when cold, and values that hang on the lowest modes are unsure.
The potential has no spins, so magnetic order, its heat capacity and its coupling to the lattice are left out.
In S611 44% of the rms force at 600 K isn't harmonic, so its values at that temperature and above are rough.
For Te in S611 42% of the rms force isn't harmonic at 300 K, so that element's motion is rough from there.
No separate long-range electric term is added to the phonons, so the splitting of longitudinal from transverse optical modes is missing at Γ and rough near it.
A shell ends at the widest gap in its distances that begins within 1.35 times the shortest. For loose contacts a small change of structure can move that end far, so their counts and means can't be compared between polymorphs. The Te–S contacts stop at 3.721 Å, and the next is at 4.752 Å.

Wall time and hardware
The phonons, the pair distributions and the neutron spectra together, in the learned potential, for S611 (34 atoms in the cell): 45 s on one H100 and 20 CPU cores, both shared with up to five other calculations.
